# Thermodynamic integration for S227: MoXeO3

Its self-consistent runs, the preliminary ones and those for corrections included. Energies and band edges depend on the cutoff and k-points, and different programs and functionals share no zero
| Program | Functional | Cutoff (eV) | Cell | Å³/atom | k-points | Energy (eV) | Pressure (GPa) | Largest force (eV/Å) |
| --- | --- | --- | --- | --- | --- | --- | --- | --- |
| VASP | r2scan+rvv10 | 600 | Mo8Xe8O24 | 22.047 | 6 | −604.44449 | −0.029 | 0.0593 |
| VASP | r2scan+rvv10 | 600 | Mo16Xe16O48 | 32.500 | 2 | −1187.50890 | −0.418 | 5.6184 |
| VASP | r2scan+rvv10 | 600 | Mo16Xe16O48 | 31.699 | 2 | −1189.19978 | 0.286 | 7.9922 |
| VASP | r2scan+rvv10 | 600 | Mo8Xe8O24 | 34.748 | 3 | −588.18272 | −0.618 | 11.6963 |
| VASP | r2scan+rvv10 | 600 | Mo16Xe16O48 | 23.419 | 4 | −1204.71744 | 0.858 | 3.0743 |
| VASP | r2scan+rvv10 | 600 | Mo16Xe16O48 | 35.185 | 2 | −1181.15622 | −1.115 | 7.1855 |
| VASP | r2scan+rvv10 | 600 | Mo16Xe16O48 | 37.227 | 2 | −1178.94598 | −0.729 | 6.5207 |
| VASP | r2scan+rvv10 | 600 | Mo8Xe8O24 | 30.075 | 3 | −598.46174 | 0.680 | 4.2907 |
| VASP | r2scan+rvv10 | 600 | Mo16Xe16O48 | 27.865 | 4 | −1196.47245 | 1.483 | 6.9712 |
| VASP | r2scan+rvv10 | 600 | Mo16Xe16O48 | 38.721 | 2 | −1179.74267 | −1.509 | 9.7336 |
| VASP | r2scan+rvv10 | 600 | Mo16Xe16O48 | 28.125 | 2 | −1200.81932 | 0.492 | 4.5051 |
| VASP | r2scan+rvv10 | 600 | Mo8Xe8O24 | 23.545 | 3 | −601.91092 | −0.352 | 4.0577 |
| VASP | r2scan+rvv10 | 600 | Mo16Xe16O48 | 24.708 | 4 | −1202.17310 | 0.310 | 6.0758 |
| VASP | r2scan+rvv10 | 600 | Mo16Xe16O48 | 37.160 | 2 | −1175.72548 | 1.164 | 13.1558 |
